# Charges and bonding: K5Mn5Se3Br9, polymorph S57

The nominal charges in K5Mn5Se3Br9 are K +1, Mn +2, Se -2 and Br -1.

Charges and bonding of K5Mn5Se3Br9 in polymorph S57
Structure: S57 (P1), 22 atoms
Spins: collinear, with opposed sublattices, the lowest order found in this cell; U − J: Mn 1.6 eV, as calculated in VASP for this composition, chosen within the range tried to match HSE06's moment
Method: Bader basins of the density in r²SCAN+U with rVV10, by critic2

Bader charges (e) and basin volumes (Å³), as each element's mean (± is the change with lighter settings and to HSE06, and at least 0.01)
K: +0.84 ± 0.01, nominal charge +1, volume 21.8, sites from +0.83 to +0.86
Mn: +1.23 ± 0.01, nominal charge +2, volume 14.8, sites from +1.16 to +1.28
Se: -1.21 ± 0.01, nominal charge -2, volume 37.8, sites from -1.22 to -1.20
Br: -0.75 ± 0.01, nominal charge -1, volume 39.9, sites from -0.77 to -0.70
Nominal charges are assumed with the formula, for every polymorph alike, and need not be this structure's oxidation states

Hirshfeld charges (e), as each element's mean
K +0.20, Mn +0.26, Se -0.27, Br -0.17

Least density on the line between neighbours (e/Å³), as a mean, with their mean distance and the ELF there
Mn–Se: 0.35 at 2.58 Å, ELF 0.32
Mn–Br: 0.33 at 2.57 Å, ELF 0.26
K–Br: 0.07 at 3.33 Å, ELF 0.03
K–Se: 0.05 at 3.54 Å, ELF 0.03
K–Mn: 0.03 at 3.93 Å, ELF 0.02
K–K: 0.01 at 4.24 Å, ELF 0.01

Range of the smooth density's electrostatic energy at the nuclei, among each element's sites (eV; not core levels: no exchange, correlation or one-centre terms)
K 0.48, Mn 0.55, Se 0.36, Br 0.87

Moments of 0.1 μB or more, in spheres (radii Mn 1.13 Å; the spin outside is missed, so projected moments can be larger)
Mn +4.41, +4.45, -4.40, -4.37, +4.41

Wall time and hardware
r²SCAN+rVV10+U, self-consistent (for the charges), in VASP at 600 eV, 22 atoms of S57 (P1), 20 k-points, 124 bands: 1713 s on 16 CPU cores (AMD EPYC)
r²SCAN+rVV10+U, ELF of converged orbitals (for the charges), in VASP at 600 eV, 22 atoms of S57 (P1), 20 k-points, 124 bands: 14 s on 16 CPU cores (AMD EPYC)
r²SCAN+U, self-consistent (for the charges' error bars), in VASP at 500 eV, 22 atoms of S57 (P1), 2 k-points, 124 bands: 99 s on 16 CPU cores (AMD EPYC)
HSE06, self-consistent from converged r²SCAN+U orbitals (for the charges' error bars), in VASP at 500 eV, 22 atoms of S57 (P1), 2 k-points, 128 bands: 330 s on 16 CPU cores (AMD EPYC)
Bader basins in critic2, 22 atoms of S57 (P1), grid 72×180×270: 10.5 s with 16 CPU threads (AMD EPYC)
Hirshfeld charges in critic2, 22 atoms of S57 (P1), grid 72×180×270: 22.9 s with 16 CPU threads (AMD EPYC)
